# Thermal expansion and heat capacity: ScTl8FeBr12Cl2, polymorph S1085

The nominal charges in ScTl8FeBr12Cl2 are Sc +3, Tl +1, Fe +3, Br -1 and Cl -1.

Thermal expansion and heat capacity of polymorph S1085, from harmonic phonons in the learned potential
| At 300 K | Value | Error bar | The bar covers |
| --- | --- | --- | --- |
| Volume expansion, first order (10⁻⁶/K) | 125.6 | ±12.2 | supercell, mesh and strain |
| Grüneisen parameter, αBV/Cv | 1.74 | ±0.17 | supercell, mesh and strain |
| Cp (J/(K mol of atoms)) | 26.13 | ±0.41 | supercell, mesh and strain; the expansion's bar |
| Vibrational entropy (J/(K mol of atoms)) | 53.68 | ±0.03 | supercell, mesh and strain |
| Static bulk modulus (GPa) | 17.8 | ±0.1 | supercell, mesh and strain |
| Cp (J/(g K)) | 0.227 | ±0.004 | supercell, mesh and strain; the expansion's bar |
| Debye temperature of the hot limit, from the mean square frequency (K) | 200 | not calculated | nothing |

Linear expansion of S1085 at 300 K, to first order (10⁻⁶/K)
| Run | Along a | Along b | Along c | Least principal value | Middle | Greatest |
| --- | --- | --- | --- | --- | --- | --- |
| Main | 44.2 | 32.3 | 57.2 | 18.0 | 32.3 | 75.3 |
| Repeated with other settings | 20.9 | 32.6 | 64.1 | 10.3 | 32.6 | 70.5 |

Against temperature
| T (K) | Volume expansion, first order (10⁻⁶/K) | Volume expansion, quasi-harmonic over volume (10⁻⁶/K) | Cp, first order (J/(g K)) | Bulk modulus, quasi-harmonic over volume (GPa) |
| --- | --- | --- | --- | --- |
| 100 | 116.8 | none | 0.189 | none |
| 200 | 124.0 | none | 0.216 | none |
| 300 | 125.6 | none | 0.227 | none |
| 400 | 126.1 | none | 0.234 | none |

Sources of the error bar on the first-order volume expansion of S1085, added in quadrature
| Source | Arithmetic | Change (10⁻⁶/K) |
| --- | --- | --- |
| supercell, mesh and strain | 113.39 − 125.55 | −12.16 |

Limits and warnings
No bar covers anharmonicity beyond the quasi-harmonic level or the functional's error.
For S1085 the route over volume gave too little to compare with, so the expansion's bar lacks the two theories' difference, which may be its largest part.
With the force constants interpolated between the supercell's own wave vectors, S1085 has imaginary modes down to 0.02i THz, which are left out of any sum that meets them. They may be artefacts of that interpolation.
The potential has no spins, so magnetic order, its heat capacity and its coupling to the lattice are left out.
In S1085 42% of the rms force at 300 K isn't harmonic, so its values at that temperature and above are rough.
No separate long-range electric term is added to the phonons, so the splitting of longitudinal from transverse optical modes is missing at Γ and rough near it.
Values above room temperature assume that the phase survives.

Wall time and hardware
The relaxation and the phonons at rest, under strain and at each volume, with their tests, in the learned potential, for S1085 (48 atoms in the cell): 15 s on one H100 and 20 CPU cores, both shared with up to five other calculations.
